# The removal of one atom for S1785: AlAsXeO5

Its self-consistent runs, the preliminary ones and those for corrections included. Energies and band edges depend on the cutoff and k-points, and different programs and functionals share no zero
| Program | Functional | Cutoff (eV) | Cell | Å³/atom | k-points | Energy (eV) | Pressure (GPa) | Largest force (eV/Å) |
| --- | --- | --- | --- | --- | --- | --- | --- | --- |
| VASP | r2scan+rvv10 | 600 | Al2As2Xe2O9 | 25.827 | 10 | −159.64217 | −7.677 | 2.9708 |
| VASP | r2scan+rvv10 (spin) | 600 | Al2As2Xe2O9 | 25.827 | 10 | −160.38252 | −7.321 | 2.6272 |
| VASP | r2scan+rvv10 (spin) | 600 | Al2As2Xe2O9 | 26.867 | 10 | −162.63341 | 0.141 | 0.2069 |
| VASP | r2scan+rvv10 (spin) | 600 | Al2As2Xe2O9 | 22.639 | 10 | −162.98163 | 0.130 | 0.1646 |
| VASP | r2scan+rvv10 (spin) | 600 | Al2As2Xe2O9 | 22.629 | 10 | −162.98502 | 0.003 | 0.0198 |
| VASP | r2scan+rvv10 (spin) | 600 | Al2As2Xe2O9 | 22.629 | 23 | −162.98859 | 0.011 | 0.0192 |
| VASP | r2scan+rvv10 | 600 | Al2As2Xe2O10 | 15.438 | 10 | −168.97916 | 0.022 | 0.0177 |
| VASP | r2scan+rvv10 | 600 | Al2As2Xe2O10 | 15.438 | 23 | −168.97853 | 0.028 | 0.0180 |
| VASP | r2scan+rvv10 (spin) | 600 | Al2As2Xe2O10 | 15.623 | 10 | −159.54019 | 0.409 | 2.7659 |
| VASP | r2scan+rvv10 (spin) | 600 | Al2As2Xe2O10 | 18.395 | 10 | −162.98282 | −0.206 | 0.8159 |
| VASP | r2scan+rvv10 (spin) | 600 | Al2As2Xe2O10 | 18.749 | 10 | −163.48550 | 0.002 | 0.0259 |
| VASP | r2scan+rvv10 (spin) | 600 | Al2As2Xe2O10 | 18.770 | 10 | −163.48552 | −0.008 | 0.0216 |
| VASP | r2scan+rvv10 (spin) | 600 | Al2As2Xe2O10 | 18.749 | 23 | −163.48440 | 0.006 | 0.0294 |

These are the first calculation's runs. Those that a later run added, to check the crystal's own moves with the O put back, aren't listed.
